# Carrier masses: DyZnBi2Cl11, polymorph S70

The nominal charges in DyZnBi2Cl11 are Dy +3, Zn +2, Bi +3 and Cl -1.

Band edges (VASP, r²SCAN without spin–orbit coupling; interpolated by BoltzTraP2)
| State | Share that it stands for at 300 K | k-points | Valence top (eV) | Conduction bottom (eV) | Gap (eV) | Fit's miss at held-out points (meV) |
| --- | --- | --- | --- | --- | --- | --- |
| S70 | 1.00 | 172 | 0.722 | 4.191 | 3.469 | 0.4 |

Effective masses at 300 K and a net doping of 10¹⁷ per cm³, in mₑ (BoltzTraP2; the conductivity mass is the harmonic mean of three perpendicular axes; k and [u v w], a lattice direction within 8°, refer to the cell that was run, which may be oblique and unlike the conventional one, and directions in round brackets are Cartesian in its frame; ± is the largest change with a tenth of the k-points left out)
| State | Carriers | Edge's character in the run that relaxed the cell | Edge at k | Valleys there, with spin | Band's width (eV) | Conductivity mass | Lightest | Heaviest | Density-of-states mass |
| --- | --- | --- | --- | --- | --- | --- | --- | --- | --- |
| S70 | holes | Cl p 87% | (0, 0, 0.5) | 2 | 0.33 | 2.06 ± 0.02 | 0.94 along [0 0 1] | over 30 along [0 1 0] | 2.6 |
| S70 | electrons | Bi p 72%, Cl p 12%, Cl s 10% | (0, 0, 0) | 2 | 0.53 | 1.19 ± 0.01 | 0.46 along [1 0 0] | 7.3 along [0 0 1] | 1.6 |

The undoped crystal, with the gap for atoms at rest as these bands have it
| State | T (K) | Gap (eV) | N_c (per cm³) | N_v (per cm³) | Carriers of each kind (per cm³) |
| --- | --- | --- | --- | --- | --- |
| S70 | 300 | 3.47 | 5.1×10¹⁹ | 1.0×10²⁰ | 5.2×10⁻¹⁰ |
| S70 | 600 | 3.47 | 1.4×10²⁰ | 2.9×10²⁰ | 5.3×10⁵ |
| S70 | 900 | 3.47 | 2.3×10²⁰ | 6.1×10²⁰ | 7.3×10¹⁰ |

The doped crystal at 300 K with one time between collisions (none for a conductivity mass over 3, and no Hall factor across an axis with such a mass)
| State | Carriers | Hall factor at 10¹⁷, for a field along the lightest, middle and heaviest axes |
| --- | --- | --- |
| S70 | holes | none, none, 1.05 |

No mobility from the Boltzmann equation
For holes and electrons: It would need the static permittivity and the elastic constants of this cell from DFT.

Wall time and hardware
VASP, r²SCAN, the density and the bands at 172 k-points, with their fit; 30 atoms; 4605 s on 16 CPUs (AMD EPYC)
BoltzTraP2, four fits of the bands with their transport sums; 30 atoms; 63 s on 4 CPUs (AMD EPYC)
BoltzTraP2, one fit with the sums for the Hall factor; 30 atoms; 19 s on 16 CPUs (AMD EPYC)
